# Thermodynamic integration for S1: NaB4SbF16

Its self-consistent runs, the preliminary ones and those for corrections included. Energies and band edges depend on the cutoff and k-points, and different programs and functionals share no zero
| Program | Functional | Cutoff (eV) | Cell | Å³/atom | k-points | Energy (eV) | Pressure (GPa) | Largest force (eV/Å) |
| --- | --- | --- | --- | --- | --- | --- | --- | --- |
| VASP | r2scan+rvv10 | 600 | Na2Sb2B8F32 | 11.875 | 9 | −336.18484 | −0.046 | 0.0653 |
| VASP | r2scan+rvv10 | 600 | Na4Sb4B16F64 | 20.891 | 6 | −659.38163 | −1.107 | 4.7351 |
| VASP | r2scan+rvv10 | 600 | Na4Sb4B16F64 | 13.175 | 3 | −664.23576 | 0.063 | 4.8274 |
| VASP | r2scan+rvv10 | 600 | Na4Sb4B16F64 | 15.865 | 6 | −661.63601 | −0.408 | 3.8697 |
| VASP | r2scan+rvv10 | 600 | Na4Sb4B16F64 | 12.007 | 3 | −670.92193 | 0.601 | 2.1981 |
| VASP | r2scan+rvv10 | 600 | Na4Sb4B16F64 | 20.534 | 6 | −659.61029 | −1.930 | 3.3532 |
| VASP | r2scan+rvv10 | 600 | Na4Sb4B16F64 | 19.537 | 3 | −657.48149 | −0.735 | 3.6928 |
| VASP | r2scan+rvv10 | 600 | Na4Sb4B16F64 | 13.463 | 6 | −665.58305 | 0.144 | 3.6740 |
| VASP | r2scan+rvv10 | 600 | Na4Sb4B16F64 | 12.801 | 3 | −667.56825 | −1.570 | 3.4846 |
| VASP | r2scan+rvv10 | 600 | Na4Sb4B16F64 | 24.448 | 6 | −655.83589 | −1.358 | 4.0568 |
| VASP | r2scan+rvv10 | 600 | Na4Sb4B16F64 | 12.842 | 3 | −668.00166 | −0.739 | 2.2552 |
| VASP | r2scan+rvv10 | 600 | Na4Sb4B16F64 | 12.019 | 6 | −670.51929 | −0.471 | 1.6997 |
| VASP | r2scan+rvv10 | 600 | Na4Sb4B16F64 | 12.095 | 3 | −669.24901 | 1.024 | 3.4868 |
| VASP | r2scan+rvv10 | 600 | Na4Sb4B16F64 | 12.781 | 6 | −666.93997 | −1.211 | 3.8686 |
